# Thermodynamic integration for S1: Dy5Al2N3F12

Its self-consistent runs, the preliminary ones and those for corrections included. Energies and band edges depend on the cutoff and k-points, and different programs and functionals share no zero
| Program | Functional | Cutoff (eV) | Cell | Å³/atom | k-points | Energy (eV) | Pressure (GPa) | Largest force (eV/Å) |
| --- | --- | --- | --- | --- | --- | --- | --- | --- |
| VASP | r2scan+rvv10 (4f in the core) | 600 | Dy10Al4N6F24 | 13.227 | 13 | −626.51860 | 0.052 | 0.0419 |
| VASP | r2scan+rvv10 (4f in the core) | 600 | Dy20Al8N12F48 | 13.968 | 3 | −1237.55350 | −3.172 | 3.5908 |
| VASP | r2scan+rvv10 (4f in the core) | 600 | Dy20Al8N12F48 | 13.488 | 3 | −1233.75486 | 0.530 | 6.1285 |
| VASP | r2scan+rvv10 (4f in the core) | 600 | Dy20Al8N12F48 | 15.256 | 3 | −1190.53467 | −1.223 | 14.7235 |
| VASP | r2scan+rvv10 (4f in the core) | 600 | Dy20Al8N12F48 | 14.198 | 3 | −1228.65500 | −1.657 | 8.9492 |
| VASP | r2scan+rvv10 (4f in the core) | 600 | Dy20Al8N12F48 | 13.192 | 3 | −1241.59359 | 0.759 | 4.8985 |
| VASP | r2scan+rvv10 (4f in the core) | 600 | Dy20Al8N12F48 | 15.640 | 3 | −1195.43734 | −2.517 | 6.4851 |
| VASP | r2scan+rvv10 (4f in the core) | 600 | Dy20Al8N12F48 | 17.434 | 3 | −1180.84612 | −2.762 | 6.9783 |
| VASP | r2scan+rvv10 (4f in the core) | 600 | Dy20Al8N12F48 | 15.037 | 3 | −1223.86211 | −3.997 | 7.0923 |
| VASP | r2scan+rvv10 (4f in the core) | 600 | Dy20Al8N12F48 | 16.218 | 3 | −1186.09114 | −3.388 | 6.3516 |
| VASP | r2scan+rvv10 (4f in the core) | 600 | Dy20Al8N12F48 | 17.091 | 3 | −1178.00483 | −5.103 | 12.9912 |
| VASP | r2scan+rvv10 (4f in the core) | 600 | Dy20Al8N12F48 | 13.060 | 3 | −1246.81283 | 2.027 | 3.3876 |
| VASP | r2scan+rvv10 (4f in the core) | 600 | Dy20Al8N12F48 | 16.499 | 3 | −1178.14304 | −3.663 | 8.4696 |
| VASP | r2scan+rvv10 (4f in the core) | 600 | Dy20Al8N12F48 | 15.300 | 3 | −1202.57970 | −3.062 | 5.3390 |
